# Thermal conductivity of the lattice: Li20Zr2Ti, polymorph S5

Li20Zr2Ti is treated as an alloy, with no charges.

Thermal conductivity of the lattice of polymorph S5, from three-phonon and isotope scattering in the learned potential (phono3py, relaxation times, with the terms between branches)
| T (K) | Mean over directions (W/(m K)) | Share from coherence between branches |
| --- | --- | --- |
| 100 | 5.98 | 16% |
| 200 | 4.01 | 33% |
| 300 | 3.17 | 42% |
| 600 | 2.07 | 54% |
| 900 | 1.60 | 60% |

At 300 K, in W/(m K)
| Mean | Error bar | Along a | Along b | Along c | Mean with 30 nm grains |
| --- | --- | --- | --- | --- | --- |
| 3.17 | ±0.16 | 3.92 | 3.72 | 1.89 | 2.95 |

Sources of the error bar of S5, added in quadrature
| Source | Arithmetic | Change (W/(m K)) |
| --- | --- | --- |
| Mesh, carried on to an endless one | (3.174 − 3.137)/(∛(162/45) − 1) | 0.069 |
| Range of the constants | 2.994 − 3.137 | −0.143 |

Diffusivity κ/C and effusivity √(κC) of S5, from the mean conductivity and the harmonic heat capacity
| T (K) | κ (W/(m K)) | C (MJ/(m³ K)) | Diffusivity (mm²/s) | Effusivity (W √s/(m² K)) |
| --- | --- | --- | --- | --- |
| 100 | 5.98 | 1.01 | 5.91 | 2460 |
| 300 | 3.17 | 1.85 | 1.72 | 2420 |
| 600 | 2.07 | 1.98 | 1.05 | 2030 |

The modes of S5 at 300 K, with medians weighted by the heat carried as particles
| Median frequency (THz) | Speed (km/s) | Lifetime (ps) | Mean free path (nm) |
| --- | --- | --- | --- |
| 4.7 | 2.61 | 0.90 | 2.5 |

Anharmonicity of S5
| T (K) | Width ÷ frequency, capped at 100%, mean by heat capacity | Heat capacity in overdamped modes | Anharmonic share of the rms force |
| --- | --- | --- | --- |
| 100 | 1.1% | 0.0% | 19% |
| 300 | 4.0% | 0.0% | 28% |
| 600 | 8.1% | 0.0% | 40% |

Limits and warnings
The bar is the mean's alone, and covers the mesh and the range of the third-order constants, but those constants weren't tested against DFT for S5. It doesn't cover the harmonic supercell's size, four-phonon scattering, the shift of frequencies with temperature or defects, which may matter more.
The formula for the coherence counts beating within one layer, chain or molecular unit as flow, even where no force joins that unit to the next. So it can overstate the conductivity across weak bonds, and with it the mean, which the bar doesn't cover.
This is the lattice's part alone. If it is a metal, as in the DFT that relaxed it, the electrons carry heat too and scatter the phonons, and both are left out.
For Li in S5 44% of the rms force isn't harmonic at 600 K, so that element's motion is rough from there.
The values are for a perfect crystal, and assume that the phase survives at each temperature.

Wall time and hardware
The test of anharmonicity, the third-order constants and phono3py's three runs, in the learned potential, for S5 (46 atoms in the cell): 2,524 s on one H100 and 20 CPU cores, both shared with up to five other calculations.


The mesh misses the longest sound waves, which its part of the bar doesn't cover. In other structures that left the conductivity
  too low as a rule, most of all when cold.

Further known sources of error: the mesh of k-points or wave vectors.